# Thermal conductivity of the lattice: Eu3Nb4CrO16, polymorph S4

The nominal charges in Eu3Nb4CrO16 are Eu +3, Nb +5, Cr +3 and O -2.

Thermal conductivity of the lattice of polymorph S4, from three-phonon and isotope scattering in the learned potential (phono3py, relaxation times, with the terms between branches)
| T (K) | Mean over directions (W/(m K)) | Share from coherence between branches |
| --- | --- | --- |
| 100 | 15.9 | 1% |
| 200 | 5.86 | 7% |
| 300 | 3.98 | 16% |
| 600 | 2.51 | 36% |
| 900 | 2.04 | 48% |

At 300 K, in W/(m K)
| Mean | Error bar | Along a | Along b | Along c | Mean with 30 nm grains |
| --- | --- | --- | --- | --- | --- |
| 4 | ±3 | 2.19 | 3.97 | 5.78 | 2.32 |

Sources of the error bar of S4, added in quadrature
| Source | Arithmetic | Change (W/(m K)) |
| --- | --- | --- |
| Mesh, carried on to an endless one | (3.979 − 3.278)/(∛(84/40) − 1) | 2.498 |
| Range of the constants | 3.156 − 3.278 | −0.122 |

The conductivity of S4 by mesh, at 300 K in W/(m K)
| Run | Wave vectors | Of those, on the line through Γ along the cell's longest repeat | Along that repeat | Along a | Along b | Along c | Mean | Largest share of the particle part in one mode and its images |
| --- | --- | --- | --- | --- | --- | --- | --- | --- |
| Main | 84 | 2 | 2.19 | 2.19 | 3.97 | 5.78 | 3.98 | 5% |
| Second run | 150 | 6 | 7.62 | 7.68 | 3.70 | 6.16 | 5.83 | 18% |

Diffusivity κ/C and effusivity √(κC) of S4, from the mean conductivity and the harmonic heat capacity
| T (K) | κ (W/(m K)) | C (MJ/(m³ K)) | Diffusivity (mm²/s) | Effusivity (W √s/(m² K)) |
| --- | --- | --- | --- | --- |
| 100 | 15.9 | 0.987 | 16.1 | 3970 |
| 300 | 3.98 | 2.56 | 1.56 | 3190 |
| 600 | 2.51 | 3.13 | 0.802 | 2800 |

The modes of S4 at 300 K, with medians weighted by the heat carried as particles
| Median frequency (THz) | Speed (km/s) | Lifetime (ps) | Mean free path (nm) |
| --- | --- | --- | --- |
| 2.0 | 2.79 | 12 | 36 |

Anharmonicity of S4
| T (K) | Width ÷ frequency, capped at 100%, mean by heat capacity | Heat capacity in overdamped modes | Anharmonic share of the rms force |
| --- | --- | --- | --- |
| 100 | 0.3% | 0.0% | 17% |
| 300 | 1.5% | 0.0% | 19% |
| 600 | 3.1% | 0.0% | 27% |

Limits and warnings
The bar is the mean's alone, and covers the mesh and the range of the third-order constants, but those constants weren't tested against DFT for S4. It doesn't cover the harmonic supercell's size, four-phonon scattering, the shift of frequencies with temperature or defects, which may matter more.
A screw axis or glide plane pairs bands on the zone's faces. Where the mesh has points there, their heat can be counted as coherence, so that share may be too high and the particle part too low. The total is hardly affected, but the figures for grains and free paths rest on the particle part.

In S4 a coarser mesh changes the value at 300 K by −18%, so it isn't converged to better than that.
This is the lattice's part alone. If it is a metal, as in the DFT that relaxed it, the electrons carry heat too and scatter the phonons, and both are left out.
The potential has no spins, so magnetic order, its heat capacity and its coupling to the lattice are left out.
No separate long-range electric term is added to the phonons, so the splitting of longitudinal from transverse optical modes is missing at Γ and rough near it.
The values are for a perfect crystal, and assume that the phase survives at each temperature.

Wall time and hardware
The test of anharmonicity, the third-order constants and phono3py's three runs, in the learned potential, for S4 (48 atoms in the cell): 1,029 s on one H100 and 20 CPU cores, both shared with up to five other calculations.

